# A search for the voltage window for F1-1: Ba12Zr2Ti2Si3Ge3Pb2O36

Its self-consistent runs, the preliminary ones and those for corrections included. Energies and band edges depend on the cutoff and k-points, and different programs and functionals share no zero
| Program | Functional | Cutoff (eV) | Cell | Å³/atom | k-points | Energy (eV) | Pressure (GPa) | Largest force (eV/Å) |
| --- | --- | --- | --- | --- | --- | --- | --- | --- |
| VASP | r2scan+rvv10 (spin) | 500 | Ba4Ge8O20 | 12.333 | 7 | −405.92536 |  | 0.2115 |
| VASP | r2scan+rvv10 | 600 | Ba4Ge8O20 | 12.179 | 6 | −406.00955 | −0.090 | 0.0362 |
| VASP | r2scan+rvv10 | 600 | Ba4Ge8O20 | 12.179 | 20 | −406.02058 | −0.094 | 0.0367 |
| VASP | r2scan+rvv10 (spin) | 500 | Ba8Si4O16 | 16.029 | 6 | −438.99417 |  | 0.0820 |
| VASP | r2scan+rvv10 | 600 | Ba8Si4O16 | 15.754 | 5 | −439.03793 | −0.018 | 0.0126 |
| VASP | r2scan+rvv10 | 600 | Ba8Si4O16 | 15.754 | 16 | −439.04045 | 0.002 | 0.0135 |
| VASP | r2scan+rvv10 (spin) | 500 | Ba1Ti1O3 | 13.040 | 16 | −77.00725 |  | 0.0569 |
| VASP | r2scan+rvv10 | 600 | Ba1Ti1O3 | 12.866 | 12 | −77.02328 | 0.108 | 0.0233 |
| VASP | r2scan+rvv10 | 600 | Ba1Ti1O3 | 12.866 | 58 | −77.02735 | 0.085 | 0.0378 |
| VASP | r2scan+rvv10 (spin) | 500 | Ba2Zr1Pb1O6 | 15.325 | 4 | −197.50011 |  | 0.0809 |
| VASP | r2scan+rvv10 | 600 | Ba2Zr1Pb1O6 | 15.136 | 4 | −197.52845 | 0.072 | 0.0059 |
| VASP | r2scan+rvv10 | 600 | Ba2Zr1Pb1O6 | 15.136 | 10 | −197.53703 | 0.057 | 0.0057 |
| VASP | r2scan+rvv10 (spin) | 500 | Ba4Ti2Si4O16 | 14.713 | 7 | −353.01723 |  | 0.1326 |
| VASP | r2scan+rvv10 | 600 | Ba4Ti2Si4O16 | 14.485 | 5 | −353.08670 | 0.007 | 0.0347 |
| VASP | r2scan+rvv10 | 600 | Ba4Ti2Si4O16 | 14.485 | 12 | −353.08763 | −0.016 | 0.0356 |
| VASP | r2scan+rvv10 (spin) | 500 | Ba4Ge4O12 | 17.052 | 8 | −282.76297 |  | 0.2383 |
| VASP | r2scan+rvv10 | 600 | Ba4Ge4O12 | 16.795 | 6 | −282.80753 | −0.051 | 0.0197 |
| VASP | r2scan+rvv10 | 600 | Ba4Ge4O12 | 16.795 | 22 | −282.80870 | −0.107 | 0.0203 |
| VASP | r2scan+rvv10 (spin) | 500 | Ba2Pb2O6 | 15.855 | 8 | −220.21707 |  | 0.0173 |
| VASP | r2scan+rvv10 | 600 | Ba2Pb2O6 | 15.652 | 8 | −220.22724 | 0.029 | 0.0036 |
| VASP | r2scan+rvv10 | 600 | Ba2Pb2O6 | 15.652 | 27 | −220.23679 | 0.024 | 0.0059 |
| VASP | r2scan+rvv10 (spin) | 500 | Ba6Si6O18 | 17.164 | 6 | −418.35463 |  | 0.1394 |
| VASP | r2scan+rvv10 | 600 | Ba6Si6O18 | 16.892 | 4 | −418.39605 | −0.021 | 0.0044 |
| VASP | r2scan+rvv10 | 600 | Ba6Si6O18 | 16.892 | 17 | −418.39730 | −0.021 | 0.0044 |
| VASP | r2scan+rvv10 (spin) | 500 | Ba3Zr2Pb1O9 | 15.170 | 6 | −284.82889 |  | 0.2131 |
| VASP | r2scan+rvv10 | 600 | Ba3Zr2Pb1O9 | 15.007 | 6 | −284.88534 | 0.060 | 0.0119 |
| VASP | r2scan+rvv10 | 600 | Ba3Zr2Pb1O9 | 15.007 | 17 | −284.89422 | 0.045 | 0.0168 |
| VASP | r2scan+rvv10 (spin) | 500 | Ba2Zr2O6 | 14.837 | 6 | −174.64725 |  | 0.0033 |
| VASP | r2scan+rvv10 | 600 | Ba2Zr2O6 | 14.758 | 6 | −174.67862 | 0.031 | 0.0013 |
| VASP | r2scan+rvv10 | 600 | Ba2Zr2O6 | 14.758 | 18 | −174.68770 | −0.022 | 0.0007 |
| VASP | r2scan+rvv10 (spin) | 500 | Li8Ge4O12 | 8.368 | 12 | −207.83634 |  | 0.1225 |
| VASP | r2scan+rvv10 | 600 | Li8Ge4O12 | 8.311 | 9 | −207.90506 | 0.042 | 0.0229 |
| VASP | r2scan+rvv10 | 600 | Li8Ge4O12 | 8.311 | 34 | −207.90520 | −0.051 | 0.0227 |
| VASP | r2scan+rvv10 (spin) | 500 | Ba4Ge4Pb4O16 | 17.490 | 6 | −538.71248 |  | 0.1952 |
| VASP | r2scan+rvv10 | 600 | Ba4Ge4Pb4O16 | 17.111 | 5 | −538.79450 | −0.003 | 0.0139 |
| VASP | r2scan+rvv10 | 600 | Ba4Ge4Pb4O16 | 17.111 | 16 | −538.79136 | −0.064 | 0.0136 |
| VASP | r2scan+rvv10 (spin) | 500 | Ba2Zr1Ti1O6 | 13.719 | 8 | −164.36157 |  | 0.0161 |
| VASP | r2scan+rvv10 | 600 | Ba2Zr1Ti1O6 | 13.629 | 4 | −164.37393 | 0.035 | 0.0001 |
| VASP | r2scan+rvv10 | 600 | Ba2Zr1Ti1O6 | 13.629 | 10 | −164.38678 | 0.005 | 0.0005 |
